# Local structure and the atoms' vibrations: Au5I4Cl, polymorph S531

The nominal charges in Au5I4Cl are Au +1, I -1 and Cl -1.

Local structure and the atoms' vibrations of polymorph S531: near contacts, from the learned potential's harmonic phonons
| Pair | Contacts in the primitive cell | Mean length (Å) | Static variance (Å²) | Thermal σ² at 20 K (Å²) | At 300 K | Range of lengths (Å) | Range of σ² at 300 K |
| --- | --- | --- | --- | --- | --- | --- | --- |
| Au–Cl | 4 | 2.345 | 0.0000 | 0.0020 | 0.0036 | 2.345 to 2.345 | 0.0035 to 0.0036 |
| Au–I | 16 | 2.596 | 0.0001 | 0.0013 | 0.0036 | 2.575 to 2.604 | 0.0034 to 0.0037 |

The atoms' vibrations in S531, where β is the reduced partition function ratio for a nominal isotope one unit heavier than the element's mean mass
| Element | Kinetic energy at 300 K (meV) | Mean force constant (N/m) | 1000 ln β per mass unit at 300 K | At 600 K |
| --- | --- | --- | --- | --- |
| Cl | 42.33 | 103 | 3.77 | 0.96 |
| I | 39.73 | 97 | 0.29 | 0.07 |
| Au | 39.42 | 101 | 0.12 | 0.03 |

Limits and warnings
The motion is harmonic, so the peaks are symmetric. These values have no error bar of their own.
In S531 41% of the rms force at 300 K isn't harmonic, so its values at that temperature and above are rough.
No separate long-range electric term is added to the phonons, so the splitting of longitudinal from transverse optical modes is missing at Γ and rough near it.

Wall time and hardware
The phonons, the pair distributions and the neutron spectra together, in the learned potential, for S531 (20 atoms in the cell): 13 s on one H100 and 20 CPU cores, both shared with up to five other calculations.
